# A search for the first reaction for S3: Na4Li4In5Cu5P6

Its self-consistent runs, the preliminary ones and those for corrections included. Energies and band edges depend on the cutoff and k-points, and different programs and functionals share no zero
| Program | Functional | Cutoff (eV) | Cell | Å³/atom | k-points | Energy (eV) | Pressure (GPa) | Largest force (eV/Å) |
| --- | --- | --- | --- | --- | --- | --- | --- | --- |
| VASP | r2scan+rvv10 (spin) | 500 | Cu4In2 | 14.629 | 8 | −87.20751 |  | 0.0000 |
| VASP | r2scan+rvv10 | 600 | Cu4In2 | 14.437 | 10 | −87.00006 | −0.162 | 0.0000 |
| VASP | r2scan+rvv10 (spin) | 500 | Cu4In2 | 14.437 | 20 | −86.89046 |  | 0.0000 |
| VASP | r2scan+rvv10 | 500 | Cu4In2 | 14.437 | 20 | −86.89046 |  | 0.0000 |
| VASP | r2scan+rvv10 | 600 | Cu4In2 | 14.437 | 29 | −86.88613 | −0.114 | 0.0000 |
| VASP | r2scan+rvv10 (spin) | 500 | In1P1 | 25.702 | 10 | −31.77505 |  | 0.0000 |
| VASP | r2scan+rvv10 | 600 | In1P1 | 25.498 | 10 | −31.77584 | −0.016 | 0.0000 |
| VASP | r2scan+rvv10 | 600 | In1P1 | 25.498 | 20 | −31.80353 | −0.022 | 0.0000 |
| VASP | r2scan+rvv10 (spin) | 500 | Na1Cu2P2 | 14.869 | 12 | −43.94650 |  | 0.0308 |
| VASP | r2scan+rvv10 | 600 | Na1Cu2P2 | 14.674 | 21 | −44.04420 | 0.034 | 0.0238 |
| VASP | r2scan+rvv10 (spin) | 500 | Na1Cu2P2 | 14.674 | 48 | −44.00788 |  | 0.0547 |
| VASP | r2scan+rvv10 | 500 | Na1Cu2P2 | 14.674 | 48 | −44.00788 |  | 0.0544 |
| VASP | r2scan+rvv10 | 600 | Na1Cu2P2 | 14.674 | 66 | −44.00413 | 0.060 | 0.0382 |
| VASP | r2scan+rvv10 (spin) | 500 | In2Li6P4 | 18.041 | 6 | −112.70128 |  | 0.0139 |
| VASP | r2scan+rvv10 | 600 | In2Li6P4 | 17.920 | 5 | −112.56325 | 0.021 | 0.0025 |
| VASP | r2scan+rvv10 | 600 | In2Li6P4 | 17.920 | 18 | −112.73897 | −0.184 | 0.0499 |
| VASP | r2scan+rvv10 (spin) | 500 | Na8Li4In4P8 | 20.996 | 6 | −217.02266 |  | 0.0739 |
| VASP | r2scan+rvv10 | 600 | Na8Li4In4P8 | 20.670 | 5 | −216.82774 | −0.002 | 0.0104 |
| VASP | r2scan+rvv10 | 600 | Na8Li4In4P8 | 20.670 | 14 | −217.11975 | −0.033 | 0.0659 |
| VASP | r2scan+rvv10 (spin) | 500 | C18Li1 | 8.667 | 10 | −182.04874 |  | 0.0504 |
| VASP | r2scan+rvv10 | 600 | C18Li1 | 8.535 | 10 | −182.12733 | 0.131 | 0.0291 |
| VASP | r2scan+rvv10 | 600 | C18Li1 | 8.535 | 36 | −182.06497 | 0.045 | 0.0292 |
| VASP | r2scan+rvv10 (spin) | 500 | C18Na1 | 9.455 | 10 | −180.93477 |  | 0.1314 |
| VASP | r2scan+rvv10 | 600 | C18Na1 | 9.135 | 10 | −181.03406 | 0.100 | 0.0146 |
| VASP | r2scan+rvv10 | 600 | C18Na1 | 9.135 | 36 | −181.01882 | 0.032 | 0.0031 |
